# Thermal conductivity of the lattice: Ga2Sb5F21, polymorph S5

The DFT runs are in VASP (r²SCAN+rVV10).

The nominal charges in Ga2Sb5F21 are Ga +3, Sb +3 and F -1.

Thermal conductivity of the lattice of polymorph S5, from three-phonon and isotope scattering in the learned potential (phono3py, relaxation times, with the terms between branches)
| T (K) | Mean over directions (W/(m K)) | Share from coherence between branches |
| --- | --- | --- |
| 100 | 1.71 | 11% |
| 200 | 1.16 | 34% |
| 300 | 1.04 | 49% |
| 600 | 0.931 | 70% |
| 900 | 0.900 | 79% |

At 300 K, in W/(m K)
| Mean | Error bar | Along a | Along b | Along c | Mean with 30 nm grains |
| --- | --- | --- | --- | --- | --- |
| 1.04 | ±0.22 | 0.958 | 1.07 | 1.06 | 0.923 |

Sources of the error bar of S5, added in quadrature
| Source | Arithmetic | Change (W/(m K)) |
| --- | --- | --- |
| Mesh, carried on to an endless one | (1.038 − 0.959)/(∛(216/84) − 1) | 0.214 |
| Range of the constants | 0.976 − 0.959 | 0.017 |
| The potential against DFT, in the particle part | 0.529 × (0.98²/0.97^3.5 − 1) | 0.036 |
| The potential against DFT, in the coherence | 0.509 × (1/√0.97 − 1) | 0.008 |

Diffusivity κ/C and effusivity √(κC) of S5, from the mean conductivity and the harmonic heat capacity
| T (K) | κ (W/(m K)) | C (MJ/(m³ K)) | Diffusivity (mm²/s) | Effusivity (W √s/(m² K)) |
| --- | --- | --- | --- | --- |
| 100 | 1.71 | 1.23 | 1.39 | 1450 |
| 300 | 1.04 | 2.32 | 0.448 | 1550 |
| 600 | 0.931 | 2.62 | 0.355 | 1560 |

The modes of S5 at 300 K, with medians weighted by the heat carried as particles
| Median frequency (THz) | Speed (km/s) | Lifetime (ps) | Mean free path (nm) |
| --- | --- | --- | --- |
| 0.9 | 1.63 | 3.0 | 5.3 |

Anharmonicity of S5
| T (K) | Width ÷ frequency, capped at 100%, mean by heat capacity | Heat capacity in overdamped modes | Anharmonic share of the rms force |
| --- | --- | --- | --- |
| 100 | 1.6% | 0.0% | 21% |
| 300 | 4.9% | 0.0% | 31% |
| 600 | 9.6% | 0.0% | 43% |

The potential's forces over r²SCAN+rVV10's, in a shaken cell of S5
| Part | Ratio | Rms miss |
| --- | --- | --- |
| Harmonic | 0.97 | 5% |
| Anharmonic | 0.98 | 3% |

Limits and warnings
The bar is the mean's alone, and covers the mesh and the range of the third-order constants, and the potential's difference from DFT. It doesn't cover the harmonic supercell's size, four-phonon scattering, the shift of frequencies with temperature or defects, which may matter more.
With the force constants interpolated between the supercell's own wave vectors, S5 has imaginary modes down to 0.47i THz, which are left out of any sum that meets them. At q = (0, −1/6, 0) in the conventional cell's reciprocal axes, interpolation gives 0.47i THz, and a supercell that holds that wave vector gives 0.30 THz. So that mode is an artefact of the interpolation. False softness tends to overstate the atoms' thermal motion, and makes other values that hang on the lowest modes less sure.
In S5 43% of the rms force at 600 K isn't harmonic, so its values at that temperature and above are rough.
No separate long-range electric term is added to the phonons, so the splitting of longitudinal from transverse optical modes is missing at Γ and rough near it.
The values are for a perfect crystal, and assume that the phase survives at each temperature.

Wall time and hardware
The test of anharmonicity, the third-order constants and phono3py's three runs, in the learned potential, for S5 (28 atoms in the cell): 694 s on one H100 and 20 CPU cores, both shared with up to five other calculations.
Three self-consistent points with forces in r²SCAN+rVV10 (VASP, without symmetry), for S5 (28 atoms in the cell): 21 min on 60 CPU cores.




Further known sources of error: the Lorentzian lines, which overstate the terms between branches.